# A search for the first reaction for S1: PoPtO3

Its self-consistent runs, the preliminary ones and those for corrections included. Energies and band edges depend on the cutoff and k-points, and different programs and functionals share no zero. More runs aren't shown, and the results use them
| Program | Functional | Cutoff (eV) | Cell | Å³/atom | k-points | Energy (eV) | Pressure (GPa) | Largest force (eV/Å) |
| --- | --- | --- | --- | --- | --- | --- | --- | --- |
| VASP | r2scan+rvv10 (spin) | 500 | Pt6O8 | 12.548 | 6 | −360.60448 |  | 0.0000 |
| VASP | r2scan+rvv10 (spin) | 600 | Pt6O8 | 12.405 | 8 | −360.89674 | 0.152 | 0.0000 |
| VASP | r2scan+rvv10 (spin) | 600 | Pt6O8 | 12.405 | 8 | −360.89674 | 0.155 | 0.0000 |
| VASP | r2scan+rvv10 (spin) | 500 | Pt6O8 | 12.405 | 10 | −360.72692 |  | 0.0000 |
| VASP | r2scan+rvv10 | 500 | Pt6O8 | 12.405 | 10 | −360.72693 |  | 0.0000 |
| VASP | r2scan+rvv10 (spin) | 500 | Pt6O8 | 12.405 | 19 | −360.72693 |  | 0.0001 |
| VASP | r2scan+rvv10 (spin) | 500 | Pt6O8 | 12.405 | 18 | −360.72683 |  | 0.0005 |
| VASP | r2scan+rvv10 | 600 | Pt6O8 | 12.405 | 19 | −360.83041 | 0.403 | 0.0000 |
| VASP | r2scan+rvv10 (spin) | 500 | F4 | 16.223 | 26 | −11.47967 |  | 0.2208 |
| VASP | r2scan+rvv10 | 600 | F4 | 12.840 | 18 | −11.53380 | 0.093 | 0.0359 |
| VASP | r2scan+rvv10 | 600 | F4 | 13.051 | 21 | −11.53625 | −0.015 | 0.0033 |
| VASP | r2scan+rvv10 | 600 | F4 | 13.051 | 105 | −11.53615 | −0.109 | 0.0033 |
| VASP | r2scan+rvv10 (spin) | 500 | Mg2F4 | 10.788 | 20 | −42.61829 |  | 0.0567 |
| VASP | r2scan+rvv10 | 600 | Mg2F4 | 10.663 | 16 | −42.62235 | −0.072 | 0.0026 |
| VASP | r2scan+rvv10 | 600 | Mg2F4 | 10.663 | 63 | −42.62247 | −0.070 | 0.0030 |
| VASP | r2scan+rvv10 (spin) | 500 | Mg2F4 | 10.794 | 15 | −42.63151 |  | 0.0286 |
| VASP | r2scan+rvv10 | 600 | Mg2F4 | 10.663 | 12 | −42.62252 | −0.068 | 0.0003 |
| VASP | r2scan+rvv10 | 600 | Mg2F4 | 10.663 | 42 | −42.62253 | −0.066 | 0.0005 |
| VASP | r2scan+rvv10 (spin) | 500 | Mg4F8 | 10.657 | 12 | −85.18951 |  | 0.0199 |
| VASP | r2scan+rvv10 | 600 | Mg4F8 | 10.514 | 12 | −85.16950 | −0.092 | 0.0021 |
| VASP | r2scan+rvv10 | 600 | Mg4F8 | 10.514 | 39 | −85.16970 | −0.090 | 0.0026 |
| VASP | r2scan+rvv10 (spin) | 500 | Mg8O2F12 | 10.193 | 8 | −157.75299 |  | 0.1131 |
| VASP | r2scan+rvv10 | 600 | Mg8O2F12 | 10.094 | 7 | −157.72862 | −0.026 | 0.0030 |
| VASP | r2scan+rvv10 | 600 | Mg8O2F12 | 10.094 | 18 | −157.72843 | −0.031 | 0.0028 |
